# Phonons of Pb9Br10O4 in DFT: K16CaPb11Br32O4

Calculated with VASP (r²SCAN+rVV10) and phonopy.

## The displacements

| Run | Atom | Displacement (Å) | Energy above the undisplaced cell (meV) | Restoring force over displacement (eV/Å²) | Electronic steps |
| --- | --- | --- | --- | --- | --- |
| 1 | O 1 | 0.0166 0.0000 0.0112 | 1.54 | 7.822 | 14 |
| 2 | O 1 | 0.0000 0.0166 0.0112 | 2.44 | 10.638 | 14 |
| 3 | O 1 | −0.0166 0.0000 0.0112 | 2.13 | 6.588 | 12 |
| 4 | Br 17 | 0.0166 0.0000 0.0112 | 1.65 | 4.152 | 15 |
| 5 | Br 21 | 0.0166 0.0000 0.0112 | 1.16 | 3.690 | 14 |
| 6 | Br 21 | 0.0000 0.0166 0.0112 | 0.99 | 3.166 | 14 |
| 7 | Br 21 | −0.0166 0.0000 0.0112 | 0.53 | 1.939 | 14 |
| 8 | Br 37 | 0.0166 0.0000 0.0112 | 0.62 | 1.717 | 12 |
| 9 | Br 41 | 0.0166 0.0000 0.0112 | 0.96 | 3.075 | 15 |
| 10 | Br 41 | 0.0000 0.0166 0.0112 | 0.53 | 1.968 | 14 |
| 11 | Br 41 | −0.0166 0.0000 0.0112 | 0.84 | 1.998 | 14 |
| 12 | Pb 57 | 0.0166 0.0000 0.0112 | 0.75 | 3.066 | 12 |
| 13 | Pb 61 | 0.0166 0.0000 0.0112 | 0.97 | 4.121 | 14 |
| 14 | Pb 61 | 0.0000 0.0166 0.0112 | 1.99 | 7.793 | 14 |
| 15 | Pb 61 | −0.0166 0.0000 0.0112 | 1.55 | 4.145 | 12 |
| 16 | Pb 77 | 0.0166 0.0000 0.0112 | 1.18 | 5.139 | 15 |
| 17 | Pb 77 | 0.0000 0.0166 0.0112 | 1.72 | 7.791 | 14 |
| 18 | Pb 77 | −0.0166 0.0000 0.0112 | 2.67 | 10.653 | 14 |
| 19 | O 1 | −0.0166 0.0000 −0.0112 | 2.11 | 7.645 | 12 |
| 20 | O 1 | 0.0000 −0.0166 −0.0112 | 2.43 | 10.952 | 14 |
| 21 | O 1 | 0.0166 0.0000 −0.0112 | 1.09 | 6.714 | 14 |
| 22 | Br 17 | −0.0166 0.0000 −0.0112 | 0.56 | 4.102 | 12 |
| 23 | Br 21 | −0.0166 0.0000 −0.0112 | 0.87 | 3.638 | 12 |
| 24 | Br 21 | 0.0000 −0.0166 −0.0112 | 0.81 | 3.056 | 12 |
| 25 | Br 21 | 0.0166 0.0000 −0.0112 | 0.79 | 1.851 | 14 |
| 26 | Br 37 | −0.0166 0.0000 −0.0112 | 0.62 | 1.712 | 14 |
| 27 | Br 41 | −0.0166 0.0000 −0.0112 | 0.84 | 3.093 | 12 |
| 28 | Br 41 | 0.0000 −0.0166 −0.0112 | 0.83 | 1.980 | 15 |
| 29 | Br 41 | 0.0166 0.0000 −0.0112 | 0.53 | 2.051 | 15 |
| 30 | Pb 57 | −0.0166 0.0000 −0.0112 | 1.05 | 3.130 | 13 |
| 31 | Pb 61 | −0.0166 0.0000 −0.0112 | 1.21 | 4.034 | 14 |
| 32 | Pb 61 | 0.0000 −0.0166 −0.0112 | 1.54 | 7.059 | 15 |
| 33 | Pb 61 | 0.0166 0.0000 −0.0112 | 0.65 | 4.046 | 14 |
| 34 | Pb 77 | −0.0166 0.0000 −0.0112 | 1.47 | 5.316 | 14 |
| 35 | Pb 77 | 0.0000 −0.0166 −0.0112 | 1.89 | 7.480 | 14 |
| 36 | Pb 77 | 0.0166 0.0000 −0.0112 | 2.03 | 10.046 | 14 |

## The run that the report quotes

```
DAV:   8    -0.272454255911E+04    0.68505E-03   -0.24323E-03  1864   0.124E-01    0.136E-01
DAV:   9    -0.272454251962E+04    0.39487E-04   -0.97250E-04  1752   0.799E-02    0.107E-01
DAV:  10    -0.272454228022E+04    0.23940E-03   -0.10868E-03  1712   0.116E-01    0.337E-02
DAV:  11    -0.272454233011E+04   -0.49890E-04   -0.67530E-04  1744   0.513E-02    0.422E-02
DAV:  12    -0.272454232777E+04    0.23452E-05   -0.77780E-05  1488   0.221E-02    0.365E-02
DAV:  13    -0.272454231130E+04    0.16472E-04   -0.56545E-05  1376   0.275E-02    0.120E-02
DAV:  14    -0.272454231308E+04   -0.17802E-05   -0.27546E-05  1296   0.129E-02
   1 F= -.27245423E+04 E0= -.27245423E+04  d E =-.228358-107
```

```
  FREE ENERGIE OF THE ION-ELECTRON SYSTEM (eV)
  ---------------------------------------------------
  free  energy   TOTEN  =     -2724.54231308 eV

  energy  without entropy=    -2724.54231308  energy(sigma->0) =    -2724.54231308
 POSITION                                       TOTAL-FORCE (eV/Angst)
 -----------------------------------------------------------------------------------
     -6.69500      4.77967     11.43939         0.028782      0.176514      0.127491
      5.58986      4.79622     11.45061         0.025024      0.004973     -0.012306
      1.34621     11.73229     19.78184        -0.004121      0.024469     -0.011667
      1.34621     11.73229     11.45061        -0.008095      0.023729     -0.009670
     -1.34621      0.55257     11.45061         0.007671     -0.025620     -0.009167
     -1.34621      0.55257      3.11938         0.003513     -0.025558     -0.010813
     -5.58986      7.48864     11.45061        -0.038580     -0.026079     -0.006036
      6.69500      7.48864     11.45061        -0.025542     -0.006795     -0.010445
      0.55257      1.34621      5.21185        -0.025403     -0.004496      0.011748
      0.55257      1.34621     13.54308        -0.025325     -0.005986      0.009064
     -7.48864      6.69500     13.54308         0.014054     -0.039266     -0.012334
      4.79622      6.69500     13.54308         0.004757     -0.024348      0.009752
     -4.79622      5.58986     13.54308        -0.021690      0.022659     -0.001492
      7.48864      5.58986     13.54308        -0.004623      0.024976      0.009540
     -0.55257     10.93865     13.54308         0.024473      0.004555      0.010307
     -0.55257     10.93865     21.87431         0.024928      0.003737      0.010455
      0.00000      6.14243      7.34339         0.001026      0.000381     -0.049304
     -0.00000      6.14243     15.67462        -0.001472      0.000693     -0.049473
     -6.14243      0.00000      9.31907         0.002555     -0.009137      0.046072
      6.14243      0.00000      9.31907         0.000094     -0.000571      0.049782
     -2.26072      7.63531     13.15699        -0.009964     -0.005741     -0.000544
     10.02414      7.63531     13.15699        -0.007737     -0.004762     -0.000629
     -1.49288      3.88171     13.15699         0.003934     -0.007192     -0.000299
     -1.49288      3.88171      4.82576         0.005603     -0.008162     -0.000764
    -10.79198      8.40315     13.15699        -0.003092      0.006365     -0.001578
      1.49288      8.40315     13.15699        -0.005400      0.008173     -0.000852
      2.26072      4.64955      4.82576         0.011307      0.006841     -0.001132
      2.26072      4.64955     13.15699         0.008174      0.005520     -0.001089
     -3.88171     10.79198     11.83670         0.006939      0.003574      0.000382
     -3.88171     10.79198     20.16794         0.008465      0.003957      0.000539
     -4.64955      2.26072     11.83670         0.007219     -0.000785      0.002500
      7.63531      2.26072     11.83670        -0.005003      0.008133     -0.000033
      4.64955     10.02414     20.16794         0.004819     -0.015430     -0.000325
      4.64955     10.02414     11.83670         0.005447     -0.009389      0.001080
     -8.40315      1.49288     11.83670        -0.014640     -0.013469      0.006847
      3.88171      1.49288     11.83670        -0.007992     -0.005304     -0.000421
      0.00000      0.00000      0.00000        -0.000673     -0.000369      0.000017
      0.00000      0.00000      8.33123         0.000940     -0.000180      0.000042
     -6.14243      6.14243      8.33123         0.000912      0.005873     -0.001525
      6.14243      6.14243      8.33123        -0.000757     -0.001262     -0.003353
      3.57558      1.53514      7.29810         0.003853      0.016962     -0.009347
     -8.70928      1.53514      7.29810        -0.003416      0.010509     -0.017705
     -7.67757      9.71801     15.62933        -0.016286     -0.000590     -0.011202
      4.60729      9.71801     15.62933        -0.015355      0.003343     -0.008978
      7.67757      2.56685      7.29810         0.013277     -0.000536     -0.010851
     -4.60729      2.56685      7.29810         0.019337     -0.002785     -0.013088
     -3.57558     10.74972     15.62933        -0.001614     -0.017284     -0.010401
      8.70928     10.74972     15.62933        -0.003321     -0.016444     -0.008783
      2.56685      4.60729     17.69559        -0.010932     -0.009522      0.009932
      2.56685      4.60729      9.36436        -0.002812     -0.015455      0.009121
      1.53514      8.70928     17.69559         0.018076     -0.003653      0.011063
      1.53514      8.70928      9.36436         0.015383     -0.004743      0.008917
     -1.53514      3.57558      9.36436        -0.015201      0.004317      0.009944
     -1.53514      3.57558     17.69559        -0.016849      0.003267      0.009052
     -2.56685      7.67757      9.36436         0.002067      0.015875      0.010166
     -2.56685      7.67757     17.69559         0.002710      0.015419      0.009181
     -0.00000      6.14243     18.45591         0.001546     -0.002815      0.012178
     -0.00000      6.14243     10.12468         0.000505     -0.000280      0.013540
      6.14243      0.00000      6.53778        -0.000437     -0.000988     -0.015726
     -6.14243      0.00000      6.53778        -0.001126      0.004476     -0.008606
     -7.05816      3.17352      9.90800         0.006944     -0.063429     -0.082350
      5.22671      3.17352      9.90800         0.017664     -0.000533     -0.011810
      2.96891     11.36914     18.23923        -0.002308      0.020000     -0.014870
      2.96891     11.36914      9.90800         0.003090      0.022054     -0.012951
     -2.96891      0.91573      9.90800        -0.005433     -0.016185     -0.012003
      9.31596      0.91573      9.90800         0.001095     -0.017130     -0.013152
     -5.22671      9.11134      9.90800        -0.014936      0.004834     -0.020642
     -5.22671      9.11134     18.23923        -0.017788      0.003894     -0.013712
      0.91573      2.96891      6.75446        -0.019260     -0.001867      0.013601
      0.91573      2.96891     15.08569        -0.014052     -0.001520      0.015295
     -9.11134      7.05816     15.08569        -0.007623     -0.015755      0.020419
      3.17352      7.05816     15.08569         0.000274     -0.019120      0.013231
     -3.17352      5.22671     15.08569         0.005861      0.016292      0.016722
     -3.17352      5.22671      6.75446        -0.001632      0.015628      0.013604
     -0.91573      9.31596     15.08569         0.017297      0.001154      0.013901
     11.36914      9.31596     15.08569         0.016694      0.001261      0.013538
     -4.42363      5.48079     11.27765         0.014425     -0.003250     -0.015704
      7.86123      5.48079     11.27765         0.010193      0.012754     -0.003554
      0.66164      1.71880      2.94642        -0.008470      0.010919     -0.005633
      0.66164      1.71880     11.27765        -0.012294      0.009661     -0.004108
     -0.66164     10.56606     11.27765         0.013490     -0.008822     -0.004746
     -0.66164     10.56606     19.60889         0.010931     -0.009227     -0.004252
     -7.86123      6.80407     11.27765         0.005599     -0.042916     -0.009358
      4.42363      6.80407     11.27765        -0.009984     -0.010718     -0.003102
     -1.71880      0.66164     13.71604        -0.011427     -0.011205      0.004538
     -1.71880      0.66164      5.38481        -0.010795     -0.011437      0.005578
     -6.80407      4.42363     13.71604         0.015952     -0.021714     -0.021001
      5.48079      4.42363     13.71604         0.011437     -0.012671      0.008191
     -5.48079      7.86123     13.71604        -0.005805      0.016294      0.009827
      6.80407      7.86123     13.71604        -0.012299      0.010690      0.005173
      1.71880     11.62322     22.04727         0.010659      0.014754      0.006831
      1.71880     11.62322     13.71604         0.012569      0.013020      0.003724
 -----------------------------------------------------------------------------------
    total drift:                                0.000800      0.000515      0.000017
```

## Frequencies at the wave vectors that the supercell holds, in THz

(0.500, 0.500, 0.500): 0.74 0.74 0.77 0.77 0.83 0.83 0.86 0.86 0.87 0.87 0.96 0.96 1.04 1.04 1.11 1.11 1.16 1.16 1.28 1.28 1.34 1.34 1.47 1.47 1.51 1.51 1.52 1.52 1.54 1.54 1.61 1.61 1.65 1.65 1.71 1.71 1.75 1.75 1.76 1.76 1.82 1.82 1.84 1.84 1.92 1.92 2.00 2.00 2.00 2.00 2.02 2.02 2.09 2.09 2.21 2.21 2.21 2.21 2.21 2.21 2.31 2.31 2.33 2.33 2.35 2.35 2.40 2.40 2.40 2.40 2.49 2.49 2.62 2.62 2.64 2.64 2.68 2.68 2.70 2.70 2.88 2.88 2.90 2.90 2.96 2.96 3.18 3.18 3.33 3.33 3.45 3.45 3.50 3.50 3.62 3.62 3.66 3.66 3.66 3.66 3.81 3.81 3.93 3.93 3.95 3.95 3.98 3.98 4.11 4.11 4.51 4.51 5.07 5.07 8.69 8.69 8.83 8.83 8.85 8.85 9.61 9.61 10.55 10.55 10.76 10.76 11.22 11.22 12.36 12.36 12.50 12.50 13.01 13.01 13.42 13.42 14.88 14.88

Further known sources of error: the phonons' missing dipole–dipole term.
